# Adsorption in HSE06 for S1: MgTiH2N

Its self-consistent runs, the preliminary ones and those for corrections included. Energies and band edges depend on the cutoff and k-points, and different programs and functionals share no zero. A gap that is reported also takes in k-points off these meshes
| Program | Functional | Cutoff (eV) | Cell | Å³/atom | k-points | Energy (eV) | Band edges on its mesh (eV) | Pressure (GPa) | Largest force (eV/Å) |
| --- | --- | --- | --- | --- | --- | --- | --- | --- | --- |
| Our DFT code | r2scan+rvv10 | 500 | Mg12Ti12N12H24 | 8.869 | 8 | −58207.19322 |  | 0.242 | 0.0655 |
| Our DFT code | r2scan+rvv10 | 500 | Mg12Ti12N12H24 | 8.890 | 31 | −58207.18619 |  | 0.001 | 0.0009 |
| Our DFT code | r2scan+rvv10 | 500 | Mg12Ti12N12H24 | 8.890 | 61 | −58207.18617 |  | 0.001 | 0.0010 |
| Our DFT code | r2scan+rvv10 | 500 | H24Mg12N12Ti12 | 13.982 | 25 | −58206.47691 |  | 0.015 | 0.3558 |
| Our DFT code | r2scan+rvv10 | 500 | H25Mg12N12Ti12 | 13.753 | 10 | −58221.36475 |  | −0.504 | 0.3696 |
| Our DFT code | r2scan+rvv10 | 500 | H24Mg12N12Ti12 | 13.982 | 10 | −58206.42774 |  | 0.029 | 0.3667 |
| Our DFT code | r2scan+rvv10 | 500 | H25Mg12N12Ti12 | 13.753 | 10 | −58220.99290 |  | −0.288 | 0.3698 |
| Our DFT code | r2scan+rvv10 | 500 | H25Mg12N12Ti12 | 13.753 | 10 | −58221.21833 |  | 0.119 | 0.3697 |
| Our DFT code | r2scan+rvv10 | 500 | H25Mg12N12Ti12 | 13.753 | 13 | −58221.41650 |  | −0.526 | 0.3646 |
| Our DFT code | r2scan+rvv10 | 500 | H24Mg12N12Ti12 | 13.982 | 13 | −58206.46966 |  | 0.017 | 0.3620 |
| Our DFT code | r2scan+rvv10 | 500 | H25Mg12N12Ti12 | 13.753 | 13 | −58221.27047 |  | 0.231 | 0.3645 |
| Our DFT code | r2scan+rvv10 | 500 | H25Mg12N12Ti12 | 13.753 | 34 | −58221.42154 |  | −0.528 | 0.3617 |
| Our DFT code | r2scan+rvv10 | 500 | H24Mg12N12Ti12 | 13.982 | 34 | −58206.47848 |  | 0.014 | 0.3578 |
| Our DFT code | r2scan+rvv10 | 500 | H24Mg12N12Ti12 | 13.982 | 13 | −58206.46971 |  | 0.016 | 0.3620 |
| Our DFT code | r2scan+rvv10 | 500 | H2 | 975.000 | 1 | −31.80144 | −10.7585 0.1427 | 0.000 | 0.0074 |
| Our DFT code | hse06+d4 | 420 | H24Mg12N12Ti12 | 13.982 | 10 | −58123.93024 |  |  | 0.3881 |
| Our DFT code | hse06+d4 | 420 | H25Mg12N12Ti12 | 13.753 | 10 | −58138.90231 |  |  | 0.3331 |
| Our DFT code | r2scan+rvv10 | 500 | H25Mg12N12Ti12 | 13.753 | 10 | −58221.38723 |  |  | 0.3696 |
| Our DFT code | r2scan+rvv10 | 500 | H25Mg12N12Ti12 | 13.753 | 34 | −58221.42154 |  |  | 0.3617 |
| Our DFT code | r2scan+rvv10 | 500 | H24Mg12N12Ti12 | 13.982 | 10 | −58206.42774 |  |  | 0.3667 |
| Our DFT code | r2scan+rvv10 | 500 | H24Mg12N12Ti12 | 13.982 | 34 | −58206.47848 |  |  | 0.3578 |
| Our DFT code | hse06+d4 | 420 | H25Mg12N12Ti12 | 13.753 | 10 | −58138.79460 |  |  | 0.3331 |
| Our DFT code | r2scan+rvv10 | 500 | H25Mg12N12Ti12 | 13.753 | 10 | −58221.24103 |  |  | 0.3696 |
| Our DFT code | r2scan+rvv10 | 500 | H25Mg12N12Ti12 | 13.753 | 34 | −58221.27541 |  |  | 0.3617 |
| Our DFT code | hse06+d4 | 420 | H2 | 975.000 | 1 | −31.79664 | −11.5702 −0.0797 |  | 0.1274 |
